# A search for the first reaction for S9: RbYbAu3

Its self-consistent runs, the preliminary ones and those for corrections included. Energies and band edges depend on the cutoff and k-points, and different programs and functionals share no zero
| Program | Functional | Cutoff (eV) | Cell | Å³/atom | k-points | Energy (eV) | Pressure (GPa) | Largest force (eV/Å) |
| --- | --- | --- | --- | --- | --- | --- | --- | --- |
| VASP | r2scan+rvv10 (spin) | 500 | Au2Rb2 | 35.969 | 12 | −131.64903 |  | 0.1670 |
| VASP | r2scan+rvv10 | 600 | Au2Rb2 | 34.799 | 12 | −131.68520 | −0.026 | 0.0050 |
| VASP | r2scan+rvv10 | 600 | Au2Rb2 | 34.799 | 45 | −131.68785 | −0.046 | 0.0124 |
| VASP | r2scan+rvv10 | 600 | Au2Rb2 | 34.799 | 37 | −131.68791 | −0.047 | 0.0131 |
| VASP | r2scan+rvv10 (spin) | 500 | Yb1Au2 | 20.716 | 12 | −136.00201 |  | 0.0338 |
| VASP | r2scan+rvv10 (spin) | 600 | Yb1Au2 | 20.397 | 21 | −136.04931 | −0.064 | 0.0077 |
| VASP | r2scan+rvv10 | 500 | Yb1Au2 | 20.397 | 48 | −135.97342 |  | 0.0599 |
| VASP | r2scan+rvv10 (spin) | 500 | Yb1Au2 | 20.397 | 48 | −135.98494 |  | 0.0598 |
| VASP | r2scan+rvv10 (spin) | 500 | Yb2Au4 | 20.397 | 50 | −271.95906 |  | 0.0762 |
| VASP | r2scan+rvv10 (spin) | 500 | Yb1Au2 | 20.397 | 50 | −135.97830 |  | 0.0751 |
| VASP | r2scan+rvv10 (spin) | 500 | Yb2Au4 | 20.397 | 30 | −271.96956 |  | 0.0782 |
| VASP | r2scan+rvv10 (spin) | 500 | Yb1Au2 | 20.397 | 46 | −135.98287 |  | 0.0839 |
| VASP | r2scan+rvv10 (spin) | 600 | Yb1Au2 | 20.397 | 180 | −136.01362 | −0.119 | 0.0552 |
| VASP | r2scan+rvv10 (spin) | 500 | Rb1Au1 | 34.574 | 10 | −65.80249 |  | 0.0000 |
| VASP | r2scan+rvv10 | 600 | Rb1Au1 | 32.938 | 8 | −65.80132 | 0.039 | 0.0000 |
| VASP | r2scan+rvv10 | 600 | Rb1Au1 | 32.938 | 28 | −65.80890 | −0.032 | 0.0000 |
| VASP | r2scan+rvv10 (spin) | 500 | Al10O16 | 9.125 | 8 | −240.58110 |  | 0.3450 |
| VASP | r2scan+rvv10 (spin) | 600 | Al10O16 | 9.067 | 8 | −240.60409 | 0.069 | 0.0064 |
| VASP | r2scan+rvv10 | 500 | Al10O16 | 9.067 | 10 | −240.20850 |  | 0.4607 |
| VASP | r2scan+rvv10 (spin) | 500 | Al10O16 | 9.067 | 10 | −240.61186 |  | 0.0063 |
| VASP | r2scan+rvv10 (spin) | 500 | Al10O16 | 9.067 | 10 | −240.59540 |  | 0.0713 |
| VASP | r2scan+rvv10 (spin) | 500 | Al10O16 | 9.067 | 18 | −240.40103 |  | 0.2469 |
| VASP | r2scan+rvv10 (spin) | 600 | Al10O16 | 9.067 | 24 | −240.60616 | 0.078 | 0.0062 |
| VASP | r2scan+rvv10 (spin) | 500 | Al4O6 | 8.514 | 13 | −95.09788 |  | 0.0294 |
| VASP | r2scan+rvv10 | 600 | Al4O6 | 8.441 | 10 | −95.10422 | 0.030 | 0.0027 |
| VASP | r2scan+rvv10 | 600 | Al4O6 | 8.441 | 32 | −95.10554 | 0.064 | 0.0028 |
| VASP | r2scan+rvv10 (spin) | 500 | Al4O6 | 9.364 | 20 | −94.79500 |  | 0.0631 |
| VASP | r2scan+rvv10 | 600 | Al4O6 | 9.300 | 13 | −94.79479 | 0.026 | 0.0050 |
| VASP | r2scan+rvv10 | 600 | Al4O6 | 9.300 | 69 | −94.79680 | 0.010 | 0.0049 |
| VASP | r2scan+rvv10 (spin) | 500 | Al16O24 | 8.998 | 8 | −379.15759 |  | 0.0680 |
| VASP | r2scan+rvv10 | 600 | Al16O24 | 8.921 | 6 | −379.18509 | −0.019 | 0.0153 |
| VASP | r2scan+rvv10 | 600 | Al16O24 | 8.921 | 18 | −379.18873 | 0.033 | 0.0154 |
| VASP | r2scan+rvv10 (spin) | 500 | Rb2Au3 | 29.245 | 11 | −181.44996 |  | 0.0590 |
| VASP | r2scan+rvv10 | 600 | Rb2Au3 | 28.391 | 15 | −181.56351 | −0.011 | 0.0015 |
| VASP | r2scan+rvv10 (spin) | 500 | Rb2Au3 | 28.391 | 40 | −181.50052 |  | 0.0124 |
| VASP | r2scan+rvv10 | 500 | Rb2Au3 | 28.391 | 40 | −181.50052 |  | 0.0143 |
| VASP | r2scan+rvv10 | 600 | Rb2Au3 | 28.391 | 65 | −181.50576 | 0.021 | 0.0155 |
| VASP | r2scan+rvv10 (spin) | 500 | Rb4Al8Au12 | 22.113 | 6 | −720.77335 |  | 0.1025 |
| VASP | r2scan+rvv10 | 600 | Rb4Al8Au12 | 21.605 | 8 | −720.87186 | −0.005 | 0.0065 |
| VASP | r2scan+rvv10 (spin) | 500 | Rb4Al8Au12 | 21.605 | 16 | −720.92521 |  | 0.0904 |
| VASP | r2scan+rvv10 | 500 | Rb4Al8Au12 | 21.605 | 16 | −720.92519 |  | 0.0897 |
| VASP | r2scan+rvv10 | 600 | Rb4Al8Au12 | 21.605 | 28 | −720.92554 | 0.016 | 0.0770 |
| VASP | r2scan+rvv10 (spin) | 500 | Al16O32Rb16 | 15.452 | 4 | −726.96623 |  | 0.0595 |
| VASP | r2scan+rvv10 | 600 | Al16O32Rb16 | 15.228 | 3 | −726.98539 | −0.032 | 0.0175 |
| VASP | r2scan+rvv10 | 600 | Al16O32Rb16 | 15.228 | 12 | −726.98781 | −0.047 | 0.0163 |
| VASP | r2scan+rvv10 (spin) | 500 | Yb3Al3Au8 | 19.612 | 9 | −529.43766 |  | 0.1051 |
| VASP | r2scan+rvv10 | 600 | Yb3Al3Au8 | 19.366 | 13 | −529.56268 | 0.014 | 0.0179 |
| VASP | r2scan+rvv10 (spin) | 500 | Yb3Al3Au8 | 19.366 | 34 | −529.47227 |  | 0.0876 |
| VASP | r2scan+rvv10 | 500 | Yb3Al3Au8 | 19.366 | 34 | −529.47218 |  | 0.0878 |
| VASP | r2scan+rvv10 | 600 | Yb3Al3Au8 | 19.366 | 55 | −529.57496 | 0.171 | 0.0834 |
